# A search for the voltage window for S123: Na3LiGa2Cu3Ag3I12

Its self-consistent runs, the preliminary ones and those for corrections included. Energies and band edges depend on the cutoff and k-points, and different programs and functionals share no zero
| Program | Functional | Cutoff (eV) | Cell | Å³/atom | k-points | Energy (eV) | Pressure (GPa) | Largest force (eV/Å) |
| --- | --- | --- | --- | --- | --- | --- | --- | --- |
| VASP | r2scan+rvv10 (spin) | 500 | Li1I1 | 26.575 | 10 | −31.13830 |  | 0.0000 |
| VASP | r2scan+rvv10 | 600 | Li1I1 | 26.802 | 8 | −31.13117 | −0.007 | 0.0000 |
| VASP | r2scan+rvv10 | 600 | Li1I1 | 26.802 | 20 | −31.14551 | −0.154 | 0.0000 |
| VASP | r2scan+rvv10 (spin) | 500 | Na1I1 | 33.328 | 8 | −30.57455 |  | 0.0000 |
| VASP | r2scan+rvv10 | 600 | Na1I1 | 32.666 | 8 | −30.57721 | 0.014 | 0.0000 |
| VASP | r2scan+rvv10 | 600 | Na1I1 | 32.666 | 20 | −30.58270 | −0.016 | 0.0000 |
| VASP | r2scan+rvv10 (spin) | 500 | Ga1Ag1I4 | 40.594 | 6 | −129.92664 |  | 0.0459 |
| VASP | r2scan+rvv10 | 600 | Ga1Ag1I4 | 39.175 | 5 | −129.92891 | 0.012 | 0.0022 |
| VASP | r2scan+rvv10 | 600 | Ga1Ag1I4 | 39.175 | 21 | −129.97453 | −0.120 | 0.0319 |
| VASP | r2scan+rvv10 (spin) | 500 | Ag4I4 | 34.133 | 8 | −174.39023 |  | 0.0677 |
| VASP | r2scan+rvv10 | 600 | Ag4I4 | 32.146 | 4 | −174.52116 | 0.008 | 0.0123 |
| VASP | r2scan+rvv10 | 600 | Ag4I4 | 32.146 | 16 | −174.55678 | −0.097 | 0.0174 |
| VASP | r2scan+rvv10 (spin) | 500 | Li4Ga4I16 | 39.202 | 5 | −469.68054 |  | 0.0755 |
| VASP | r2scan+rvv10 | 600 | Li4Ga4I16 | 36.349 | 3 | −469.87730 | −0.015 | 0.0116 |
| VASP | r2scan+rvv10 | 600 | Li4Ga4I16 | 36.349 | 11 | −469.93276 | −0.057 | 0.0173 |
| VASP | r2scan+rvv10 (spin) | 500 | Na4Ga4I16 | 41.724 | 4 | −467.44807 |  | 0.1343 |
| VASP | r2scan+rvv10 | 600 | Na4Ga4I16 | 39.343 | 3 | −467.57863 | −0.002 | 0.0323 |
| VASP | r2scan+rvv10 | 600 | Na4Ga4I16 | 39.343 | 11 | −467.60038 | −0.026 | 0.0345 |
| VASP | r2scan+rvv10 (spin) | 500 | I6Na5Li1 | 32.044 | 8 | −183.97353 |  | 0.0233 |
| VASP | r2scan+rvv10 | 600 | I6Na5Li1 | 31.683 | 5 | −183.97356 | −0.005 | 0.0013 |
| VASP | r2scan+rvv10 | 600 | I6Na5Li1 | 31.683 | 24 | −183.99633 | −0.005 | 0.0014 |
| VASP | r2scan+rvv10 (spin) | 500 | Ga1Cu18 | 11.629 | 6 | −201.22770 |  | 0.0593 |
| VASP | r2scan+rvv10 | 600 | Ga1Cu18 | 11.425 | 10 | −201.45563 | 0.137 | 0.0044 |
| VASP | r2scan+rvv10 (spin) | 500 | Ga1Cu18 | 11.425 | 23 | −201.40462 |  | 0.0263 |
| VASP | r2scan+rvv10 | 500 | Ga1Cu18 | 11.425 | 23 | −201.40460 |  | 0.0258 |
| VASP | r2scan+rvv10 | 600 | Ga1Cu18 | 11.425 | 44 | −201.24582 | 0.014 | 0.0205 |
| VASP | r2scan+rvv10 (spin) | 500 | Li8Ag2I10 | 33.340 | 4 | −336.18604 |  | 0.0665 |
| VASP | r2scan+rvv10 | 600 | Li8Ag2I10 | 32.834 | 4 | −336.28969 | 0.005 | 0.0162 |
| VASP | r2scan+rvv10 | 600 | Li8Ag2I10 | 32.834 | 8 | −336.31805 | −0.052 | 0.0172 |
| VASP | r2scan+rvv10 (spin) | 500 | Na4Li1I5 | 31.919 | 4 | −153.39644 |  | 0.0387 |
| VASP | r2scan+rvv10 | 600 | Na4Li1I5 | 31.469 | 4 | −153.41171 | −0.003 | 0.0059 |
| VASP | r2scan+rvv10 | 600 | Na4Li1I5 | 31.469 | 14 | −153.42865 | −0.015 | 0.0060 |
| VASP | r2scan+rvv10 (spin) | 500 | Na5Ag1I6 | 32.169 | 8 | −196.36144 |  | 0.0182 |
| VASP | r2scan+rvv10 | 600 | Na5Ag1I6 | 31.801 | 5 | −196.37159 | −0.005 | 0.0077 |
| VASP | r2scan+rvv10 | 600 | Na5Ag1I6 | 31.801 | 24 | −196.39934 | −0.008 | 0.0075 |
